# Phonons of SnO2 in DFT: Si3SnGeO9

Calculated with VASP (r²SCAN+rVV10) and phonopy.

## The displacements

| Run | Atom | Displacement (Å) | Energy above the undisplaced cell (meV) | Restoring force over displacement (eV/Å²) | Electronic steps |
| --- | --- | --- | --- | --- | --- |
| 1 | O 1 | 0.0000 0.0190 0.0064 | 4.86 | 14.825 | 12 |
| 2 | O 1 | 0.0179 0.0089 0.0000 | 3.09 | 6.459 | 16 |
| 3 | O 1 | −0.0089 0.0000 −0.0179 | 5.09 | 16.446 | 17 |
| 4 | O 27 | 0.0000 0.0190 0.0064 | 4.82 | 14.758 | 18 |
| 5 | O 27 | 0.0179 0.0089 0.0000 | 6.41 | 22.474 | 35 |
| 6 | O 27 | −0.0089 0.0000 −0.0179 | 4.93 | 15.660 | 19 |
| 7 | Sn 53 | 0.0000 0.0190 0.0064 | 6.43 | 23.826 | 19 |
| 8 | Sn 53 | 0.0179 0.0089 0.0000 | 5.89 | 20.468 | 20 |
| 9 | Sn 53 | −0.0089 0.0000 −0.0179 | 8.04 | 31.216 | 12 |
| 10 | Sn 66 | 0.0000 0.0190 0.0064 | 6.54 | 23.692 | 11 |
| 11 | Sn 66 | 0.0179 0.0089 0.0000 | 6.73 | 24.725 | 11 |
| 12 | Sn 66 | −0.0089 0.0000 −0.0179 | 7.93 | 31.370 | 14 |
| 13 | O 1 | 0.0000 −0.0190 −0.0064 | 4.69 | 14.806 | 11 |
| 14 | O 1 | −0.0179 −0.0089 0.0000 | 3.12 | 6.449 | 18 |
| 15 | O 1 | 0.0089 0.0000 0.0179 | 4.93 | 15.643 | 12 |
| 16 | O 27 | 0.0000 −0.0190 −0.0064 | 4.68 | 14.798 | 20 |
| 17 | O 27 | −0.0179 −0.0089 0.0000 | 6.30 | 23.097 | 17 |
| 18 | O 27 | 0.0089 0.0000 0.0179 | 5.11 | 16.452 | 11 |
| 19 | Sn 53 | 0.0000 −0.0190 −0.0064 | 6.53 | 23.720 | 21 |
| 20 | Sn 53 | −0.0179 −0.0089 0.0000 | 5.85 | 20.480 | 17 |
| 21 | Sn 53 | 0.0089 0.0000 0.0179 | 8.05 | 31.278 | 28 |
| 22 | Sn 66 | 0.0000 −0.0190 −0.0064 | 6.54 | 23.698 | 5 |
| 23 | Sn 66 | −0.0179 −0.0089 0.0000 | 6.76 | 24.719 | 16 |
| 24 | Sn 66 | 0.0089 0.0000 0.0179 | 8.06 | 31.322 | 12 |

## The run that the report quotes

```
DAV:   8    -0.108341467880E+04    0.18235E-02   -0.41183E-03 12056   0.110E+00    0.227E+00
DAV:   9    -0.108341441203E+04    0.26677E-03   -0.16732E-03 12320   0.628E-01    0.134E+00
DAV:  10    -0.108341440344E+04    0.85928E-05   -0.10821E-03 11544   0.923E-01    0.699E-02
DAV:  11    -0.108341457601E+04   -0.17257E-03   -0.94363E-04 11864   0.571E-01    0.455E-01
DAV:  12    -0.108341459785E+04   -0.21840E-04   -0.50696E-04 10384   0.267E-01    0.411E-01
DAV:  13    -0.108341459829E+04   -0.43727E-06   -0.52335E-05  7984   0.431E-02    0.395E-01
DAV:  14    -0.108341460060E+04   -0.23148E-05   -0.46905E-06  5528   0.104E-01
   1 F= -.10834146E+04 E0= -.10834146E+04  d E =-.114136E-28
```

```
  FREE ENERGIE OF THE ION-ELECTRON SYSTEM (eV)
  ---------------------------------------------------
  free  energy   TOTEN  =     -1083.41460060 eV

  energy  without entropy=    -1083.41460060  energy(sigma->0) =    -1083.41460060
 POSITION                                       TOTAL-FORCE (eV/Angst)
 -----------------------------------------------------------------------------------
     -1.45173      1.45173     -8.00141        -0.052347      0.040799     -0.106485
     -1.45173      1.45173     -4.80084         0.007198     -0.005862      0.016837
      8.04278      6.19899     -1.60028         0.011286     -0.003189      0.001044
      3.29552      6.19899     -8.00141         0.006767     -0.006347     -0.005756
      3.29552     10.94625     -4.80084         0.004674     -0.003670      0.001393
      3.29552     10.94625     -1.60028         0.002392     -0.002308      0.009388
      3.29552     10.94625      1.60028         0.012275     -0.022571     -0.082389
     -1.45173      6.19899     -4.80084         0.003674     -0.003264      0.003837
     -1.45173      6.19899     -1.60028         0.004752     -0.006886      0.002777
      8.04278     10.94625      1.60028         0.004945     -0.003870     -0.004355
     -1.45173      6.19899     -8.00141        -0.000098      0.003985     -0.001919
      3.29552      6.19899     -4.80084         0.002723     -0.006085      0.004538
      3.29552      6.19899     -1.60028        -0.002118     -0.000982     -0.003387
     -3.29552      3.29552     -8.00141         0.002311     -0.012234     -0.078570
      6.19899      8.04278     -4.80084        -0.003731      0.004459      0.009275
      6.19899      8.04278     -1.60028        -0.001944      0.003860      0.000760
      6.19899      8.04278      1.60028        -0.002128      0.003917     -0.003951
      1.45173      3.29552     -8.00141         0.004110      0.004861      0.001975
      1.45173      3.29552     -4.80084         0.000881      0.001167      0.016555
      1.45173      3.29552     -1.60028        -0.066803      0.058035     -0.121673
     -3.29552      8.04278     -4.80084        -0.008767      0.006627     -0.004139
      6.19899     12.79004     -1.60028        -0.004824      0.001676      0.004057
      6.19899     12.79004      1.60028         0.000581      0.001803     -0.006568
      1.45173      8.04278      1.60028        -0.006558      0.011639     -0.002246
      1.45173      8.04278     -4.80084        -0.001503     -0.000070      0.001661
      1.45173      8.04278     -1.60028        -0.003151      0.003705      0.003333
      3.82536      3.82536     -0.00000        -0.042778     -0.034098     -0.035659
     -0.92189      3.82536     -6.40113         0.007809      0.009876      0.014340
     -0.92189      3.82536     -3.20056         0.008489     -0.002873      0.013548
      8.57262      8.57262     -0.00000         0.002428     -0.006306     -0.016470
      3.82536     13.31988     -6.40113         0.004819      0.004594     -0.001331
      3.82536      3.82536     -6.40113        -0.006448     -0.006925      0.002173
      3.82536      3.82536     -3.20056        -0.018583     -0.015896      0.006204
     -0.92189      8.57262     -6.40113        -0.005149     -0.007626     -0.016575
     -0.92189      8.57262     -3.20056        -0.003555     -0.015083      0.010928
     -0.92189      8.57262     -0.00000         0.000649     -0.000469      0.002690
      3.82536      8.57262      0.00000        -0.003968      0.004110      0.004166
      3.82536      8.57262     -6.40113        -0.010535     -0.003875      0.003863
      3.82536      8.57262     -3.20056        -0.003383     -0.002402      0.003385
      0.92189      0.92189     -0.00000        -0.036469     -0.027884     -0.034349
      5.66915      5.66915     -6.40113        -0.011651     -0.008387      0.006019
      5.66915      5.66915     -3.20056         0.000410     -0.000096      0.002467
      5.66915      5.66915     -0.00000         0.011444      0.010990     -0.000818
      0.92189     10.41641     -6.40113         0.008979      0.000416     -0.016466
      0.92189     10.41641     -3.20056         0.014911      0.004673      0.013290
      0.92189     10.41641     -0.00000         0.015224      0.017881      0.015497
     -3.82536      5.66915     -6.40113         0.003535      0.010634      0.003684
      5.66915     10.41641     -3.20056         0.002984      0.003622      0.003823
      5.66915     10.41641     -0.00000        -0.003293      0.003275      0.004288
      0.92189      5.66915     -0.00000         0.001818     -0.001393     -0.016163
      0.92189      5.66915     -6.40113         0.008272      0.006245      0.001820
      0.92189      5.66915     -3.20056         0.003343     -0.008985      0.011459
      0.00000      4.74726      1.60028         0.025566     -0.022335      0.017557
      4.74726      9.49451     -4.80084         0.003636     -0.002882     -0.006150
      4.74726      9.49451     -1.60028         0.000106     -0.001826     -0.006413
      4.74726      9.49451      1.60028         0.026440     -0.020435      0.016355
      0.00000      4.74726     -8.00141        -0.024669     -0.029760     -0.005762
     -0.00000      4.74726     -4.80084        -0.008970      0.000322     -0.022845
     -0.00000      4.74726     -1.60028        -0.046330      0.048376     -0.001900
      4.74726      4.74726     -8.00141         0.003215      0.000197      0.023609
      4.74726      4.74726     -4.80084         0.008410      0.008796     -0.016144
      4.74726      4.74726     -1.60028         0.005697     -0.001154      0.025200
      0.00000      9.49451      1.60028        -0.021855     -0.028851     -0.006767
      0.00000      9.49451     -4.80084        -0.045281      0.048787     -0.001181
      0.00000      9.49451     -1.60028        -0.012055      0.000890     -0.019503
      2.36476      2.37363     -0.01793         0.200541      0.022560      0.600742
     -2.37363      2.37363     -6.40113         0.019703     -0.008148     -0.110527
      7.12089      7.12089     -3.20056        -0.008870     -0.001921     -0.013687
      7.12089      7.12089      0.00000        -0.009794     -0.002569      0.005189
      2.37363     11.86814     -6.40113        -0.010728     -0.005052      0.005143
      2.37363     11.86814     -3.20056        -0.005722     -0.002873     -0.013525
      2.37363      2.37363     -3.20056         0.018471     -0.009919     -0.112686
     -2.37363      7.12089     -6.40113         0.003313     -0.008188      0.003690
     -2.37363      7.12089     -3.20056         0.005827      0.006909     -0.004946
      7.12089     11.86814      0.00000         0.001150      0.001444      0.002112
      2.37363      7.12089     -0.00000         0.004743     -0.006851      0.001279
      2.37363      7.12089     -6.40113         0.000155      0.003611      0.003775
      2.37363      7.12089     -3.20056         0.003404      0.007662     -0.004418
 -----------------------------------------------------------------------------------
    total drift:                                0.001362      0.000630      0.000400
```

## Frequencies at the wave vectors that the supercell holds, in THz

(0.231, 0.308, 0.385): 2.91 3.92 5.11 5.65 6.64 7.08 7.20 7.53 9.24 9.76 15.05 15.38 15.76 16.47 17.98 18.70 22.11 22.45

(0.308, 0.077, −0.154): 3.16 3.46 5.83 5.98 6.51 7.30 7.70 7.87 8.36 9.84 15.92 16.04 16.24 17.23 18.10 20.03 20.34 22.30

(−0.077, 0.231, −0.462): 3.24 3.67 4.06 4.47 5.94 6.01 7.45 7.67 10.40 10.58 14.15 14.26 15.68 15.95 18.29 18.35 22.72 22.88

(−0.462, 0.385, 0.231): 3.48 3.74 5.07 5.66 7.24 7.47 7.78 8.11 9.35 9.73 14.76 15.63 16.87 16.93 18.23 18.91 21.50 21.68

(0.385, −0.154, 0.308): 3.49 4.11 4.83 5.79 6.88 7.47 7.90 8.66 8.94 9.33 14.95 15.88 16.58 16.82 18.37 19.50 21.17 21.89

(0.154, −0.462, −0.077): 3.79 4.14 4.87 5.04 6.15 6.38 7.08 7.21 9.83 10.06 14.65 14.68 15.56 15.80 18.63 18.76 22.51 22.63
